# Phonons of CsCl in DFT: Cs5K5Rb6Tl5Au6Cl18F9

Calculated with VASP (r²SCAN+rVV10) and phonopy.

## The displacements

| Run | Atom | Displacement (Å) | Energy above the undisplaced cell (meV) | Restoring force over displacement (eV/Å²) | Electronic steps |
| --- | --- | --- | --- | --- | --- |
| 1 | Cs 1 | −0.0163 0.0082 −0.0082 | 0.40 | 1.907 | 11 |
| 2 | Cl 15 | −0.0163 0.0082 −0.0082 | 0.40 | 1.891 | 10 |
| 3 | Cs 1 | 0.0163 −0.0082 0.0082 | 0.40 | 1.904 | 11 |
| 4 | Cl 15 | 0.0163 −0.0082 0.0082 | 0.40 | 1.891 | 11 |

## The run that the report quotes

```
DAV:   5    -0.512616329229E+03   -0.36208E-03   -0.18593E-03   312   0.978E-02    0.994E-02
DAV:   6    -0.512616237662E+03    0.91568E-04   -0.52146E-04   328   0.424E-02    0.505E-02
DAV:   7    -0.512616249145E+03   -0.11483E-04   -0.65321E-05   360   0.172E-02    0.241E-02
DAV:   8    -0.512616252931E+03   -0.37865E-05   -0.12219E-06   216   0.411E-03    0.506E-03
DAV:   9    -0.512616248222E+03    0.47095E-05   -0.45702E-07   176   0.271E-03    0.190E-03
DAV:  10    -0.512616246864E+03    0.13575E-05   -0.16320E-07   152   0.177E-03    0.632E-04
DAV:  11    -0.512616246893E+03   -0.28571E-07   -0.50067E-08   152   0.130E-03
   1 F= -.51261625E+03 E0= -.51261625E+03  d E =-.126858E-17
```

```
  FREE ENERGIE OF THE ION-ELECTRON SYSTEM (eV)
  ---------------------------------------------------
  free  energy   TOTEN  =      -512.61624689 eV

  energy  without entropy=     -512.61624689  energy(sigma->0) =     -512.61624689
 POSITION                                       TOTAL-FORCE (eV/Angst)
 -----------------------------------------------------------------------------------
     -6.12681      6.12681     -2.04227        -0.002681     -0.000899     -0.001965
     -2.04227      6.12681     -2.04227         0.000990      0.000398      0.000530
      2.04227      6.12681     -2.04227        -0.001140      0.000840     -0.000707
     -2.04227     10.21135     -6.12681        -0.003452      0.003249     -0.003651
     -6.12681     10.21135     -2.04227         0.000063     -0.000349      0.000302
     -2.04227     10.21135     -2.04227         0.000546     -0.000624      0.000718
     -2.04227      2.04227      2.04227        -0.003034      0.001835      0.000548
     -6.12681     14.29589     -2.04227        -0.003045      0.002727      0.001198
     -6.12681      6.12681      2.04227         0.001483      0.000078      0.000674
     -2.04227      6.12681      2.04227        -0.000703     -0.000293     -0.000665
    -10.21135     10.21135      2.04227        -0.002181      0.000029     -0.000556
     -6.12681     10.21135      2.04227         0.001100     -0.000521     -0.000185
     -2.04227     10.21135      2.04227        -0.002746     -0.000929     -0.002039
     -6.12681      6.12681      6.12681        -0.003183      0.003590     -0.003129
     -0.01633      0.00816     -0.00816         0.031026     -0.016084      0.015286
     -8.16908      8.16908      4.08454        -0.007551     -0.000331      0.000307
     -4.08454      8.16908      4.08454        -0.000046      0.000223     -0.000509
     -8.16908     12.25362     -0.00000         0.001890      0.003642      0.001241
      0.00000      4.08454      0.00000         0.001962      0.003552      0.001270
     -4.08454      8.16908     -4.08454        -0.000047      0.000162     -0.000522
      0.00000      8.16908     -4.08454        -0.007669     -0.000315      0.000257
     -0.00000      8.16908      0.00000         0.000554     -0.000281      0.000712
     -4.08454     12.25362     -4.08454         0.001258     -0.000228     -0.003525
     -4.08454      4.08454     -0.00000        -0.002169      0.000772     -0.001035
     -4.08454      4.08454      4.08454         0.001240     -0.000323     -0.003492
     -8.16908      8.16908     -0.00000         0.000524     -0.000362      0.000654
     -4.08454      8.16908      0.00000        -0.000893     -0.000377     -0.000706
     -4.08454     12.25362      0.00000        -0.002098      0.000819     -0.001012
 -----------------------------------------------------------------------------------
    total drift:                                0.000087     -0.000012      0.000009
```

## Frequencies at the wave vectors that the supercell holds, in THz

(−0.357, 0.071, −0.214): 1.29 1.55 2.22 3.04 3.46 4.26

(−0.429, 0.286, 0.143): 1.46 1.76 2.14 3.16 3.60 4.04

(0.500, 0.500, 0.500): 1.99 2.08 2.08 3.84 3.99 3.99

Further known sources of error: the mesh of k-points or wave vectors.
